# A swap for S2: LiAgH2O2

Its self-consistent runs, the preliminary ones and those for corrections included. Energies and band edges depend on the cutoff and k-points, and different programs and functionals share no zero. A gap that is reported also takes in k-points off these meshes
| Program | Functional | Cutoff (eV) | Cell | Å³/atom | k-points | Energy (eV) | Band edges on its mesh (eV) | Pressure (GPa) | Largest force (eV/Å) |
| --- | --- | --- | --- | --- | --- | --- | --- | --- | --- |
| Our DFT code | r2scan+rvv10 | 500 | Li4Ag4O8H8 | 9.223 | 18 | −35909.15828 | 6.1913 8.2021 | −0.217 | 0.0415 |
| Our DFT code | r2scan+rvv10 | 500 | Li4Ag4O8H8 | 9.197 | 18 | −35909.16143 | 6.2379 8.2318 | −0.001 | 0.0038 |
| Our DFT code | r2scan+rvv10 | 500 | Li4Ag4O8H8 | 9.197 | 63 | −35909.16136 | 6.2379 8.2318 | −0.001 | 0.0037 |
| Our DFT code | r2scan+rvv10 | 500 | Li16Ag16O32H32 | 9.197 | 5 | −143635.15917 | 6.2512 8.2058 | 0.535 | 0.0100 |
| Our DFT code | r2scan+rvv10 (spin) | 500 | Li16Ag16O32H32 | 9.197 | 5 | −143635.15917 | 6.2512 8.2058 | 0.535 | 0.0100 |
| Our DFT code | r2scan+rvv10 (spin) | 500 | Li16Ag16O32H32 | 9.197 | 5 | −143635.15917 | 6.2512 8.2058 | 0.536 | 0.0100 |
| Our DFT code | r2scan+rvv10 | 500 | Li16Ag16O32H32 | 9.197 | 5 | −143634.96070 | 6.2499 8.2159 | 0.583 | 0.0204 |
| Our DFT code | r2scan+rvv10 (spin) | 500 | Li16Ag16O32H32 | 9.197 | 5 | −143634.96070 | 6.2499 8.2159 | 0.583 | 0.0205 |
| Our DFT code | r2scan+rvv10 | 500 | Li16Ag16O32H32 | 9.197 | 5 | −143634.82559 | 6.2373 8.2013 | 0.605 | 0.0078 |
| Our DFT code | r2scan+rvv10 (spin) | 500 | Li16Ag16O32H32 | 9.197 | 5 | −143634.82559 | 6.2373 8.2013 | 0.605 | 0.0078 |
| Our DFT code | r2scan+rvv10 | 500 | Li4Ag4O8H8 | 9.197 | 28 | −35909.16137 | 6.2379 8.2318 | −0.001 | 0.0037 |
| Our DFT code | r2scan+rvv10 | 500 | Li4Ag4O8H8 | 9.197 | 18 | −35909.16143 | 6.2379 8.2318 |  |  |
| Our DFT code | r2scan+rvv10 | 500 | Li4Ag4O8H8 | 9.197 | 16 | −35909.16114 | 6.2379 8.2318 | 0.000 | 0.0037 |
| Our DFT code | r2scan+rvv10 | 500 | Li16Ag16O32H32 | 9.197 | 10 | −143635.15966 | 6.2511 8.2058 | 0.535 | 0.0100 |
| Our DFT code | r2scan+rvv10 | 500 | Li16Ag16O32H32 | 9.197 | 5 | −143636.64447 | 6.2380 8.2311 | 0.001 | 0.0093 |
